# Self-consistent phonons for S1: K4CrIr2O8

Its self-consistent runs, the preliminary ones and those for corrections included. Energies and band edges depend on the cutoff and k-points, and different programs and functionals share no zero. A gap that is reported also takes in k-points off these meshes
| Program | Functional | Cutoff (eV) | Cell | Å³/atom | k-points | Energy (eV) | Band edges on its mesh (eV) | Pressure (GPa) | Largest force (eV/Å) |
| --- | --- | --- | --- | --- | --- | --- | --- | --- | --- |
| Our DFT code | r2scan+rvv10 (spin) | 500 | K8Cr2Ir4O16 | 17.651 | 13 | −75978.69231 |  | −0.274 | 0.7822 |
| Our DFT code | r2scan+rvv10 (spin) | 500 | K8Cr2Ir4O16 | 17.586 | 20 | −75978.71454 | 6.6844 7.1002 | 0.001 | 0.0066 |
| Our DFT code | r2scan+rvv10 (spin) | 500 | K8Cr2Ir4O16 | 17.586 | 68 | −75978.71456 | 6.6845 7.1001 | 0.001 | 0.0066 |
| Our DFT code | r2scan+rvv10 (spin) | 500 | K8Cr2Ir4O16 | 17.586 | 37 | −75978.71459 | 6.6813 7.1014 | 0.001 | 0.0066 |
| Our DFT code | r2scan+rvv10 (spin) | 500 | K8Cr2Ir4O16 | 17.586 | 23 | −75978.71410 | 6.6838 7.1017 | 0.002 | 0.0066 |
| Our DFT code | r2scan+rvv10 (spin) | 500 | K8Cr2Ir4O16 | 17.635 | 23 | −75976.85597 |  | 0.110 | 3.9813 |
| Our DFT code | r2scan+rvv10 (spin) | 500 | K8Cr2Ir4O16 | 17.635 | 23 | −75977.22417 |  | 0.331 | 4.2155 |
| Our DFT code | r2scan+rvv10 (spin) | 500 | K8Cr2Ir4O16 | 17.635 | 23 | −75977.21504 |  | −0.919 | 2.5470 |
| Our DFT code | r2scan+rvv10 (spin) | 500 | K8Cr2Ir4O16 | 17.635 | 23 | −75976.79683 |  | 2.640 | 6.1595 |
| Our DFT code | r2scan+rvv10 (spin) | 500 | K8Cr2Ir4O16 | 17.635 | 23 | −75977.23107 | 6.7099 7.1320 | 0.537 | 2.8818 |
| Our DFT code | r2scan+rvv10 (spin) | 500 | K8Cr2Ir4O16 | 17.635 | 23 | −75977.40616 | 6.5747 7.1520 | 0.403 | 3.4766 |
| Our DFT code | r2scan+rvv10 (spin) | 500 | K8Cr2Ir4O16 | 17.635 | 23 | −75976.73019 |  | 1.378 | 4.5879 |
| Our DFT code | r2scan+rvv10 (spin) | 500 | K8Cr2Ir4O16 | 17.635 | 23 | −75976.86355 |  | −1.615 | 3.3422 |
| Our DFT code | r2scan+rvv10 (spin) | 500 | K8Cr2Ir4O16 | 17.635 | 23 | −75977.19167 |  | −1.020 | 3.8604 |
| Our DFT code | r2scan+rvv10 (spin) | 500 | K8Cr2Ir4O16 | 17.635 | 23 | −75977.11612 |  | 0.010 | 4.4932 |
| Our DFT code | r2scan+rvv10 (spin) | 500 | K8Cr2Ir4O16 | 17.635 | 23 | −75977.27149 | 6.6961 7.1133 | 0.243 | 3.5776 |
| Our DFT code | r2scan+rvv10 (spin) | 500 | K8Cr2Ir4O16 | 17.635 | 23 | −75976.88436 |  | −0.251 | 3.9996 |
| Our DFT code | r2scan+rvv10 (spin) | 500 | K8Cr2Ir4O16 | 17.635 | 23 | −75977.25806 |  | 0.577 | 3.7505 |
| Our DFT code | r2scan+rvv10 (spin) | 500 | K8Cr2Ir4O16 | 17.635 | 23 | −75977.30315 | 6.6375 7.0502 | −0.705 | 2.8228 |

Further known sources of error: the form of the fit or interpolation.
